# A search under pressure: Mg5Zn4O2F14

DFT here is VASP in r²SCAN+rVV10.

S496 at 12 GPa, as DFT relaxed it:
C2/m; a 38.089, b 2.996, c 4.270, α 90.0, β 93.9, γ 90.0
Mg 4i 0.060 0.000 0.536
Mg 4i 0.119 0.500 0.071
Mg 2b 0.000 0.500 0.000
Zn 4i 0.181 0.000 0.613
Zn 4i 0.236 0.000 0.234
O 4i 0.270 0.500 0.248
F 4i 0.302 0.000 0.720
F 4i 0.141 0.000 0.302
F 4i 0.020 0.000 0.241
F 4i 0.401 0.500 0.167
F 4i 0.157 0.500 0.796
F 4i 0.080 0.500 0.321
F 4i 0.460 0.000 0.247
Mg has 6 F at 1.90–1.94 Å; Zn has 4 or 6 O/F at 1.90–2.24 Å.

VASP's OSZICAR for S496 at 12 GPa, and the stress from its OUTCAR, to which the script adds a correction for the finite basis (the Pulay stress):
       N       E                     dE             d eps       ncg     rms          rms(c)
DAV:   1    -0.183658108717E+03   -0.18366E+03   -0.47024E+00 19096   0.327E+01    0.186E+00
DAV:   2    -0.183630075320E+03    0.28033E-01   -0.48742E-01 17936   0.250E+01    0.693E-01
DAV:   3    -0.183631773601E+03   -0.16983E-02   -0.60847E-02 20800   0.327E+00    0.324E-01
DAV:   4    -0.183630327558E+03    0.14460E-02   -0.67336E-03 21152   0.143E+00    0.128E-01
DAV:   5    -0.183629975901E+03    0.35166E-03   -0.19261E-03 20536   0.109E+00    0.572E-02
DAV:   6    -0.183629793657E+03    0.18224E-03   -0.49960E-04 20856   0.708E-01    0.333E-02
DAV:   7    -0.183629737969E+03    0.55688E-04   -0.22393E-04 20728   0.234E-01    0.111E-02
DAV:   8    -0.183629735333E+03    0.26365E-05   -0.72134E-06  9584   0.328E-01
   1 F= -.18362974E+03 E0= -.18362974E+03  d E =-.862088E-14
  in kB     116.39851   116.09922   115.84698    -0.00000     0.00000    -0.18415
  external pressure =      116.11 kB  Pullay stress =        0.00 kB

S410 at 12 GPa, as DFT relaxed it:
P2/m; a 4.779, b 2.940, c 17.536, α 90.0, β 96.6, γ 90.0
Mg 2m 0.899 0.000 0.762
Mg 1a 0.000 0.000 0.000
Mg 2n 0.450 0.500 0.881
Zn 1f 0.000 0.500 0.500
Zn 1g 0.500 0.000 0.500
Zn 2n 0.342 0.500 0.640
O 2m 0.204 0.000 0.565
F 2n 0.691 0.500 0.573
F 2n 0.031 0.500 0.704
F 2m 0.258 0.000 0.824
F 2m 0.358 0.000 0.063
F 2m 0.459 0.000 0.300
F 2n 0.757 0.500 0.818
F 2n 0.146 0.500 0.944
Mg has 6 F at 1.92–1.94 Å; Zn has 6 O/F at 1.91–2.14 Å.

VASP's OSZICAR for S410 at 12 GPa, and the stress from its OUTCAR, to which the script adds a correction for the finite basis (the Pulay stress):
       N       E                     dE             d eps       ncg     rms          rms(c)
DAV:   1    -0.183714670712E+03   -0.18371E+03   -0.43627E+00 11840   0.271E+01    0.162E+00
DAV:   2    -0.183700941510E+03    0.13729E-01   -0.38045E-01 11272   0.223E+01    0.641E-01
DAV:   3    -0.183701892437E+03   -0.95093E-03   -0.47113E-02 12792   0.304E+00    0.299E-01
DAV:   4    -0.183700413252E+03    0.14792E-02   -0.58873E-03 13320   0.166E+00    0.103E-01
DAV:   5    -0.183700216020E+03    0.19723E-03   -0.17792E-03 12992   0.103E+00    0.552E-02
DAV:   6    -0.183700091628E+03    0.12439E-03   -0.41262E-04 13016   0.605E-01    0.290E-02
DAV:   7    -0.183700008865E+03    0.82763E-04   -0.11490E-04 12280   0.240E-01    0.126E-02
DAV:   8    -0.183700001010E+03    0.78545E-05   -0.80940E-06  6464   0.356E-01    0.501E-03
DAV:   9    -0.183699993830E+03    0.71802E-05   -0.13967E-05  6704   0.466E-01
   1 F= -.18369999E+03 E0= -.18369999E+03  d E =-.144646E-27
  in kB     116.32261   116.50642   116.47264     0.00000     0.00000    -0.00880
  external pressure =      116.43 kB  Pullay stress =        0.00 kB

S345 at 12 GPa, as DFT relaxed it:
Cm; a 35.466, b 2.964, c 4.734, α 90.0, β 97.4, γ 90.0
Mg 2a 0.294 0.000 0.360
Mg 2a 0.175 0.000 0.245
Mg 2a 0.412 0.000 0.474
Mg 2a 0.353 0.500 0.918
Mg 2a 0.234 0.500 0.802
Zn 2a 0.052 0.000 0.178
Zn 2a 0.031 0.500 0.640
Zn 2a 0.115 0.500 0.689
Zn 2a 0.474 0.500 0.030
O 2a 0.071 0.500 0.415
O 2a 0.013 0.500 0.987
F 2a 0.325 0.000 0.060
F 2a 0.385 0.500 0.280
F 2a 0.262 0.000 0.659
F 2a 0.203 0.500 0.441
F 2a 0.086 0.000 0.885
F 2a 0.000 0.000 0.452
F 2a 0.380 0.000 0.773
F 2a 0.266 0.500 0.164
F 2a 0.147 0.500 0.061
F 2a 0.144 0.000 0.545
F 2a 0.444 0.000 0.172
F 2a 0.440 0.500 0.672
F 2a 0.321 0.500 0.558
F 2a 0.206 0.000 0.944
Mg has 6 F at 1.92–1.95 Å; Zn has 4 to 6 O/F at 1.84–2.16 Å.

VASP's OSZICAR for S345 at 12 GPa, and the stress from its OUTCAR, to which the script adds a correction for the finite basis (the Pulay stress):
       N       E                     dE             d eps       ncg     rms          rms(c)
DAV:   1    -0.183779850635E+03   -0.18378E+03   -0.43575E+00 15744   0.330E+01    0.163E+00
DAV:   2    -0.183764211137E+03    0.15639E-01   -0.44783E-01 14696   0.251E+01    0.658E-01
DAV:   3    -0.183765576740E+03   -0.13656E-02   -0.53596E-02 16560   0.337E+00    0.309E-01
DAV:   4    -0.183764177737E+03    0.13990E-02   -0.79638E-03 17248   0.208E+00    0.123E-01
DAV:   5    -0.183763898978E+03    0.27876E-03   -0.27079E-03 16856   0.165E+00    0.677E-02
DAV:   6    -0.183763736784E+03    0.16219E-03   -0.59099E-04 17176   0.704E-01    0.236E-02
DAV:   7    -0.183763614843E+03    0.12194E-03   -0.67339E-05 13368   0.385E-01    0.131E-02
DAV:   8    -0.183763578041E+03    0.36801E-04   -0.25344E-05  8952   0.469E-01    0.797E-03
DAV:   9    -0.183763563026E+03    0.15015E-04   -0.22289E-05  8672   0.586E-01    0.590E-03
DAV:  10    -0.183763592449E+03   -0.29423E-04   -0.35532E-04 16264   0.242E-01    0.745E-03
DAV:  11    -0.183763596306E+03   -0.38564E-05   -0.37402E-05  9960   0.105E-01
   1 F= -.18376360E+03 E0= -.18376360E+03  d E =-.244449E-23
  in kB     117.60727   116.96334   117.68700     0.00000    -0.00000    -0.11881
  external pressure =      117.42 kB  Pullay stress =        0.00 kB

ZnO at 12 GPa, as DFT relaxed it:
Fm-3m; a 4.184, b 4.184, c 4.184, α 90.0, β 90.0, γ 90.0
Zn 4a 0.000 0.000 0.000
O 4b 0.500 0.000 0.000
Zn has 6 O at 2.09 Å.

VASP's OSZICAR for ZnO at 12 GPa, and the stress from its OUTCAR, to which the script adds a correction for the finite basis (the Pulay stress):
       N       E                     dE             d eps       ncg     rms          rms(c)
DAV:   1    -0.174244936209E+02   -0.17424E+02   -0.67889E-01  3616   0.196E+01    0.980E-01
DAV:   2    -0.173973291554E+02    0.27164E-01   -0.14804E-01  4880   0.150E+01    0.196E-01
DAV:   3    -0.173973473077E+02   -0.18152E-04   -0.27660E-03  4624   0.138E+00    0.136E-01
DAV:   4    -0.173971260946E+02    0.22121E-03   -0.24321E-04  4016   0.395E-01    0.562E-02
DAV:   5    -0.173969967269E+02    0.12937E-03   -0.80896E-05  3856   0.106E-01    0.793E-03
DAV:   6    -0.173969981324E+02   -0.14055E-05   -0.14129E-05  4112   0.379E-02    0.503E-03
DAV:   7    -0.173970073748E+02   -0.92424E-05   -0.30407E-06  3888   0.172E-02    0.606E-04
DAV:   8    -0.173970061550E+02    0.12198E-05   -0.37267E-08  2128   0.400E-03    0.209E-04
DAV:   9    -0.173970064487E+02   -0.29365E-06   -0.86141E-09  1840   0.151E-03
   1 F= -.17397006E+02 E0= -.17397006E+02  d E =-.508234E-77
  in kB     117.14415   117.14415   117.14415     0.00000    -0.00000     0.00000
  external pressure =      117.14 kB  Pullay stress =        0.00 kB

ZnF2 at 12 GPa, as DFT relaxed it:
Pa-3; a 4.879, b 4.879, c 4.879, α 90.0, β 90.0, γ 90.0
Zn 4a 0.500 0.500 0.000
F 8c 0.846 0.154 0.654
Zn has 6 F at 1.99 Å.

VASP's OSZICAR for ZnF2 at 12 GPa, and the stress from its OUTCAR, to which the script adds a correction for the finite basis (the Pulay stress):
       N       E                     dE             d eps       ncg     rms          rms(c)
DAV:   1    -0.872516821565E+02   -0.87252E+02   -0.24959E+00  2600   0.203E+01    0.152E+00
DAV:   2    -0.872028422725E+02    0.48840E-01   -0.25398E-01  2256   0.228E+01    0.497E-01
DAV:   3    -0.872040562470E+02   -0.12140E-02   -0.32953E-02  2960   0.314E+00    0.268E-01
DAV:   4    -0.872031553306E+02    0.90092E-03   -0.20387E-03  2832   0.693E-01    0.135E-01
DAV:   5    -0.872025164896E+02    0.63884E-03   -0.60125E-04  2128   0.400E-01    0.240E-02
DAV:   6    -0.872024541284E+02    0.62361E-04   -0.43477E-05  2568   0.275E-01    0.906E-03
DAV:   7    -0.872024805920E+02   -0.26464E-04   -0.47586E-05  2096   0.811E-02    0.123E-02
DAV:   8    -0.872024728453E+02    0.77466E-05   -0.73623E-06  1240   0.644E-02    0.295E-03
DAV:   9    -0.872024690507E+02    0.37947E-05   -0.50560E-06  1104   0.408E-02    0.152E-03
DAV:  10    -0.872024682886E+02    0.76209E-06   -0.16110E-06  1080   0.514E-02
   1 F= -.87202468E+02 E0= -.87202468E+02  d E =-.130982E-21
  in kB     116.43312   116.43312   116.43312    -0.00000     0.00000    -0.00000
  external pressure =      116.43 kB  Pullay stress =        0.00 kB

MgF2 at 12 GPa, as DFT relaxed it:
Pbcn; a 4.385, b 5.373, c 4.879, α 90.0, β 90.0, γ 90.0
Mg 4c 0.500 0.657 0.750
F 8d 0.262 0.609 0.421
Mg has 6 F at 1.90–1.96 Å.

VASP's OSZICAR for MgF2 at 12 GPa, and the stress from its OUTCAR, to which the script adds a correction for the finite basis (the Pulay stress):
       N       E                     dE             d eps       ncg     rms          rms(c)
DAV:   1    -0.847941043292E+02   -0.84794E+02   -0.10071E+00  3644   0.103E+01    0.653E-01
DAV:   2    -0.847860367077E+02    0.80676E-02   -0.35633E-02  4392   0.195E+00    0.323E-01
DAV:   3    -0.847850425135E+02    0.99419E-03   -0.61551E-03  4324   0.602E-01    0.187E-01
DAV:   4    -0.847854398356E+02   -0.39732E-03   -0.37667E-03  4320   0.867E-01    0.161E-01
DAV:   5    -0.847849433854E+02    0.49645E-03   -0.16708E-03  4304   0.496E-01    0.138E-02
DAV:   6    -0.847849489552E+02   -0.55698E-05   -0.34603E-05  3512   0.478E-02    0.969E-03
DAV:   7    -0.847849478033E+02    0.11520E-05   -0.22316E-06  2760   0.243E-02
   1 F= -.84784948E+02 E0= -.84784948E+02  d E =-.210576E-35
  in kB     116.15888   116.17297   116.32911     0.00000     0.00000     0.00000
  external pressure =      116.22 kB  Pullay stress =        0.00 kB
